# Searches of neighbouring compositions: SmMgScInF11

DFT here is VASP in r²SCAN+rVV10. “The potential” is a learned interatomic potential.

SmMgScIn2F14, as DFT relaxed it:
P1; a 5.595, b 7.746, c 12.424, α 75.0, β 84.2, γ 79.7
Sm 0.083 0.949 0.678
Sm 0.084 0.453 0.180
Mg 0.898 0.571 0.862
Mg 0.893 0.072 0.363
Sc 0.716 0.709 0.548
Sc 0.488 0.781 0.278
In 0.493 0.277 0.775
In 0.309 0.865 0.963
In 0.718 0.206 0.049
In 0.310 0.371 0.464
F 0.495 0.249 0.610
F 0.031 0.574 0.503
F 0.625 0.736 0.904
F 0.810 0.098 0.778
F 0.915 0.933 0.520
F 0.315 0.040 0.794
F 0.435 0.889 0.583
F 0.138 0.743 0.852
F 0.870 0.711 0.701
F 0.059 0.227 0.570
F 0.567 0.528 0.670
F 0.155 0.405 0.807
F 0.672 0.386 0.880
F 0.498 0.098 0.958
F 0.454 0.765 0.120
F 0.031 0.071 0.993
F 0.608 0.240 0.390
F 0.791 0.603 0.269
F 0.942 0.425 0.017
F 0.297 0.556 0.299
F 0.448 0.397 0.093
F 0.117 0.256 0.358
F 0.895 0.203 0.200
F 0.046 0.724 0.062
F 0.567 0.023 0.181
F 0.173 0.908 0.323
F 0.687 0.874 0.380
F 0.508 0.600 0.456
Sm has 7 F at 2.21–2.35 Å; Mg has 6 F at 1.93–2.05 Å; Sc has 7 F at 1.96–2.29 Å; In has 7 F at 2.02–2.34 Å.

The relaxation of SmMgScIn2F14 on the coarser k-mesh, printed by the script:
step   energy/eV  volume/Å³  force/(eV/Å)  pressure/GPa  cycles
   1  -398.96364    514.287        0.2651         0.896      11
   2  -398.95412    504.053        0.2643         1.979      13
   3  -399.02122    512.379        0.0618        -0.143      14
   4  -399.02486    512.683        0.0473         -0.16      18
   5  -399.02741    511.806        0.0239        -0.223      15
   6  -399.00685    506.957         0.137         0.431      14
   7  -399.02827    510.161        0.0315         0.231      16
   8  -399.02907    510.828        0.0183         0.041      15

VASP's OSZICAR for SmMgScIn2F14, on the final 4×3×2 k-mesh:
       N       E                     dE             d eps       ncg     rms          rms(c)
DAV:   1    -0.399128668269E+03   -0.39913E+03   -0.59596E+00 10400   0.215E+01    0.362E+00
DAV:   2    -0.399032524446E+03    0.96144E-01   -0.73971E-01 10552   0.992E+00    0.231E+00
DAV:   3    -0.399030144943E+03    0.23795E-02   -0.17419E-01 10744   0.424E+00    0.176E+00
DAV:   4    -0.399030071435E+03    0.73507E-04   -0.32593E-02 10752   0.261E+00    0.937E-01
DAV:   5    -0.399030991411E+03   -0.91998E-03   -0.64897E-03 10752   0.121E+00    0.153E-01
DAV:   6    -0.399030636658E+03    0.35475E-03   -0.25611E-03 10712   0.714E-01    0.238E-01
DAV:   7    -0.399030676413E+03   -0.39755E-04   -0.46629E-04 10752   0.255E-01    0.227E-01
DAV:   8    -0.399030681043E+03   -0.46304E-05   -0.50304E-05  6496   0.122E-01
   1 F= -.39903068E+03 E0= -.39903068E+03  d E =-.219301E-17

SmMgSc2InF14, as DFT relaxed it:
P1; a 5.577, b 8.107, c 11.644, α 78.5, β 83.3, γ 80.7
Sm 0.628 0.142 0.018
Sm 0.636 0.645 0.521
Mg 0.442 0.731 0.237
Mg 0.445 0.226 0.736
Sc 0.035 0.455 0.134
Sc 0.266 0.823 0.960
Sc 0.039 0.951 0.632
Sc 0.858 0.027 0.333
In 0.855 0.528 0.835
In 0.270 0.323 0.460
F 0.340 0.354 0.051
F 0.715 0.579 0.177
F 0.167 0.366 0.801
F 0.579 0.683 0.920
F 0.433 0.558 0.386
F 0.999 0.703 0.698
F 0.053 0.632 0.952
F 0.680 0.302 0.830
F 0.470 0.892 0.086
F 0.993 0.476 0.536
F 0.120 0.432 0.302
F 0.227 0.660 0.129
F 0.850 0.369 0.011
F 0.585 0.604 0.716
F 0.343 0.856 0.546
F 0.721 0.072 0.680
F 0.158 0.872 0.297
F 0.587 0.180 0.414
F 0.426 0.051 0.885
F 0.005 0.207 0.210
F 0.051 0.131 0.451
F 0.679 0.808 0.331
F 0.487 0.387 0.587
F 0.989 0.977 0.025
F 0.138 0.908 0.801
F 0.231 0.153 0.633
F 0.852 0.874 0.505
F 0.610 0.099 0.212
Sm has 7 F at 2.21–2.36 Å; Mg has 6 F at 1.94–2.06 Å; Sc has 7 F at 1.96–2.31 Å; In has 7 F at 2.03–2.22 Å.

The relaxation of SmMgSc2InF14 on the coarser k-mesh, printed by the script:
step   energy/eV  volume/Å³  force/(eV/Å)  pressure/GPa  cycles
   1  -393.34702    509.625        0.2567         0.492      10
   2  -393.34124    499.481        0.2606         1.594      14
   3   -393.3882    506.437        0.0713         0.012      13
   4  -393.39055    507.308        0.0193        -0.075      16

VASP's OSZICAR for SmMgSc2InF14, on the final 4×3×2 k-mesh:
       N       E                     dE             d eps       ncg     rms          rms(c)
DAV:   1    -0.393752561119E+03   -0.39375E+03   -0.67562E+00 10264   0.198E+01    0.413E+00
DAV:   2    -0.393395177338E+03    0.35738E+00   -0.11578E+00 10264   0.105E+01    0.160E+00
DAV:   3    -0.393392421695E+03    0.27556E-02   -0.27428E-01 10304   0.372E+00    0.148E+00
DAV:   4    -0.393394837858E+03   -0.24162E-02   -0.31008E-02 10496   0.159E+00    0.153E+00
DAV:   5    -0.393394185082E+03    0.65278E-03   -0.36033E-03 10520   0.700E-01    0.186E+00
DAV:   6    -0.393392108541E+03    0.20765E-02   -0.55633E-02  9752   0.365E+00    0.162E+00
DAV:   7    -0.393392137917E+03   -0.29375E-04   -0.86160E-03 10600   0.138E+00    0.114E+00
DAV:   8    -0.393392258886E+03   -0.12097E-03   -0.36297E-03 10232   0.834E-01    0.407E-01
DAV:   9    -0.393392400717E+03   -0.14183E-03   -0.15197E-03 10672   0.373E-01    0.492E-02
DAV:  10    -0.393392434112E+03   -0.33394E-04   -0.24016E-04 10040   0.157E-01    0.929E-02
DAV:  11    -0.393392434515E+03   -0.40314E-06   -0.22649E-05  4896   0.726E-02
   1 F= -.39339243E+03 E0= -.39339243E+03  d E =-.763371E-47

ScF3, as DFT relaxed it:
Pm-3m; a 4.020, b 4.020, c 4.020, α 90.0, β 90.0, γ 90.0
Sc 1a 0.000 0.000 0.000
F 3d 0.500 0.000 0.000
Sc has 6 F at 2.01 Å.

The relaxation of ScF3 on the coarser k-mesh, printed by the script:
step  energy/eV  volume/Å³  force/(eV/Å)  pressure/GPa  cycles
   1   -39.0897     65.407             0        -0.666       8
   2  -39.09026      64.97             0         0.003      13

VASP's OSZICAR for ScF3, on the final 6×6×6 k-mesh:
       N       E                     dE             d eps       ncg     rms          rms(c)
DAV:   1    -0.391117558429E+02   -0.39112E+02   -0.61079E-01  1632   0.141E+01    0.864E-01
DAV:   2    -0.390919111793E+02    0.19845E-01   -0.29354E-02  2064   0.333E+00    0.335E-01
DAV:   3    -0.390914328415E+02    0.47834E-03   -0.44104E-03  1808   0.729E-01    0.169E-01
DAV:   4    -0.390912915753E+02    0.14127E-03   -0.81112E-04  2288   0.373E-01    0.416E-02
DAV:   5    -0.390912138432E+02    0.77732E-04   -0.10430E-04  2256   0.118E-01    0.235E-02
DAV:   6    -0.390912141220E+02   -0.27888E-06   -0.15145E-05  2304   0.779E-02    0.347E-03
DAV:   7    -0.390912017815E+02    0.12341E-04   -0.58770E-07  1248   0.807E-03    0.146E-03
DAV:   8    -0.390911996661E+02    0.21154E-05   -0.19181E-07  1312   0.615E-03    0.175E-04
DAV:   9    -0.390911992867E+02    0.37937E-06   -0.67053E-08  1008   0.404E-03
   1 F= -.39091199E+02 E0= -.39091199E+02  d E =-.122971E-53

The lowest of them:
P1; a 5.504, b 5.552, c 11.792, α 86.5, β 86.5, γ 74.7
Sm 0.510 0.745 0.695
Mg 0.640 0.877 0.988
Mg 0.374 0.609 0.408
Sc 0.237 0.474 0.147
Sc 0.962 0.192 0.551
In 0.056 0.297 0.843
In 0.781 0.016 0.246
F 0.446 0.685 0.079
F 0.164 0.402 0.991
F 0.534 0.145 0.106
F 0.849 0.068 0.908
F 0.746 0.620 0.871
F 0.382 0.995 0.871
F 0.113 0.713 0.286
F 0.863 0.094 0.407
F 0.263 0.868 0.524
F 0.477 0.347 0.286
F 0.566 0.802 0.318
F 0.011 0.246 0.196
F 0.802 0.367 0.705
F 0.224 0.557 0.764
F 0.793 0.938 0.629
F 0.636 0.487 0.523
F 0.164 0.414 0.486
F 0.218 0.123 0.684
F 0.907 0.768 0.107
Sm has 8 F at 2.20–2.52 Å; Mg has 6 F at 1.93–2.05 Å; Sc has 7 F at 1.96–2.16 Å; In has 7 F at 2.01–2.19 Å.

The lowest states of the two searches for Sm2Mg2ScIn2F19, in the potential:
group  atoms  Å³/atom  meV/atom
P-1       52    13.33       0.0
P1        26    13.33       0.0
P1        26    13.33       0.0
P-1       52    13.33       0.1
P-1       26    13.35       0.7
P1        52    13.48       2.3
P1        52    13.50       3.5
P1        52    13.50       3.5
P1        52    12.92       4.6
P1        52    13.62       5.0
P1        52    12.71       5.9
P1        52    12.96       6.0

The lowest of them:
P-1; a 7.111, b 7.642, c 13.974, α 94.3, β 92.7, γ 113.3
Sm 2i 0.619 0.249 0.606
Sm 2i 0.379 0.247 0.895
Mg 2i 0.638 0.802 0.664
Mg 2i 0.365 0.703 0.839
Sc 2i 0.809 0.060 0.865
In 2i 0.192 0.443 0.636
In 1c 0.000 0.500 0.000
In 1b 0.000 0.000 0.500
F 2i 0.495 0.247 0.750
F 2i 0.524 0.524 0.631
F 2i 0.480 0.980 0.872
F 2i 0.914 0.214 0.552
F 2i 0.081 0.284 0.947
F 2i 0.341 0.732 0.699
F 2i 0.663 0.778 0.804
F 2i 0.257 0.424 0.782
F 2i 0.743 0.078 0.721
F 2i 0.236 0.542 0.505
F 2i 0.766 0.956 0.990
F 2i 0.929 0.460 0.681
F 2i 0.063 0.038 0.823
F 2i 0.253 0.190 0.592
F 2i 0.749 0.310 0.907
F 2i 0.108 0.656 0.890
F 2i 0.894 0.848 0.612
F 2i 0.552 0.903 0.553
F 2i 0.447 0.597 0.948
Sm has 9 F at 2.23–2.57 Å; Mg has 6 F at 1.91–2.06 Å; Sc has 7 F at 1.96–2.21 Å; In has 6 or 7 F at 2.01–2.26 Å.

The lowest states of the two searches for Sm2Mg2Sc2InF19, in the potential:
group  atoms  Å³/atom  meV/atom
P-1       52    14.32       0.0
P-1       52    14.29       0.2
P1        52    14.29       2.1
P1        52    14.29       2.1
P1        52    14.39       3.8
P1        52    14.26       4.1
P-1       26    13.24      16.2
P1        52    13.25      16.5
P1        26    13.26      16.8
P1        52    12.09      17.7
Pc        52    12.07      18.6
P1        26    13.26      18.9

The lowest of them:
P-1; a 5.604, b 7.874, c 16.991, α 94.2, β 95.1, γ 90.6
Sm 2i 0.780 0.291 0.769
Sm 2i 0.136 0.207 0.228
Mg 2i 0.652 0.942 0.144
Mg 2i 0.339 0.549 0.850
Sc 2i 0.692 0.238 0.415
Sc 2i 0.235 0.261 0.583
In 2i 0.115 0.797 0.001
F 2i 0.696 0.404 0.041
F 2i 0.862 0.751 0.907
F 2i 0.131 0.039 0.944
F 2i 0.392 0.923 0.063
F 2i 0.415 0.305 0.842
F 2i 0.722 0.197 0.158
F 2i 0.929 0.332 0.900
F 2i 0.947 0.477 0.221
F 2i 0.611 0.566 0.791
F 2i 0.048 0.067 0.789
F 2i 0.404 0.979 0.220
F 2i 0.486 0.275 0.505
F 2i 0.018 0.784 0.507
F 2i 0.109 0.793 0.677
F 2i 0.397 0.247 0.338
F 2i 0.022 0.746 0.341
F 2i 0.480 0.305 0.676
F 2i 0.673 0.983 0.412
F 2i 0.218 0.515 0.581
Sm has 8 F at 2.20–2.51 Å; Mg has 5 or 6 F at 1.89–2.05 Å; Sc has 6 F at 2.00–2.03 Å; In has 6 F at 2.02–2.20 Å.

The lowest states of the two searches for Sm2MgSc2In2F20, in the potential:
group  atoms  Å³/atom  meV/atom
P1        54    13.00       0.0
P1        27    12.77       0.6
P-1       54    12.96       0.6
P-1       27    12.75       1.0
P1        27    12.78       1.0
P-1       27    12.79       2.2
P1        27    13.01      36.0
P1        27    13.00      36.6
P1        54    13.03      37.6
P1        54    13.03      37.7
P1        27    13.04      38.7
P1        27    13.06      38.7

The lowest of them:
P1; a 6.778, b 9.111, c 11.579, α 101.0, β 90.1, γ 90.2
Sm 0.083 0.467 0.360
Sm 0.081 0.116 0.852
Sm 0.591 0.969 0.361
Sm 0.587 0.618 0.852
Mg 0.098 0.294 0.608
Mg 0.572 0.794 0.608
Sc 0.067 0.572 0.026
Sc 0.081 0.706 0.737
Sc 0.604 0.073 0.026
Sc 0.589 0.208 0.737
In 0.605 0.511 0.183
In 0.080 0.876 0.480
In 0.066 0.010 0.182
In 0.591 0.379 0.481
F 0.334 0.544 0.100
F 0.960 0.495 0.170
F 0.054 0.227 0.269
F 0.282 0.360 0.493
F 0.107 0.706 0.339
F 0.894 0.225 0.710
F 0.107 0.100 0.514
F 0.923 0.617 0.871
F 0.126 0.489 0.699
F 0.090 0.877 0.874
F 0.048 0.789 0.103
F 0.725 0.588 0.039
F 0.749 0.472 0.341
F 0.391 0.452 0.297
F 0.077 0.664 0.547
F 0.899 0.368 0.506
F 0.594 0.421 0.673
F 0.776 0.720 0.708
F 0.063 0.359 0.942
F 0.272 0.631 0.908
F 0.945 0.088 0.039
F 0.336 0.045 0.100
F 0.607 0.729 0.268
F 0.772 0.861 0.503
F 0.584 0.208 0.340
F 0.383 0.728 0.721
F 0.539 0.601 0.515
F 0.397 0.124 0.905
F 0.564 0.989 0.699
F 0.566 0.379 0.874
F 0.623 0.290 0.104
F 0.708 0.996 0.170
F 0.281 0.962 0.300
F 0.923 0.958 0.335
F 0.592 0.166 0.547
F 0.388 0.868 0.496
F 0.078 0.919 0.672
F 0.287 0.220 0.717
F 0.613 0.861 0.941
F 0.746 0.127 0.875
Sm has 8 F at 2.21–2.53 Å; Mg has 6 F at 1.89–2.01 Å; Sc has 7 F at 1.96–2.32 Å; In has 7 F at 2.01–2.43 Å.

The lowest states of the two searches for SmMgScIn2F14, in the potential:
group  atoms  Å³/atom  meV/atom
P1        38    13.53       0.0
P1        38    13.54       0.8
P1        38    13.31       1.1
P1        38    13.55       1.2
Pc        38    13.30       1.3
P1        38    13.40       1.4
P1        38    13.23       2.2
P1        38    13.23       2.2
P1        19    13.49       2.3
P1        19    13.49       2.3
P1        38    13.23       2.5
P1        19    13.52       2.7

The lowest of them:
P1; a 5.600, b 7.772, c 12.433, α 75.1, β 84.0, γ 80.2
Sm 0.085 0.956 0.677
Sm 0.082 0.459 0.178
Mg 0.897 0.575 0.862
Mg 0.894 0.075 0.363
Sc 0.723 0.707 0.548
Sc 0.488 0.781 0.279
In 0.492 0.279 0.776
In 0.308 0.869 0.963
In 0.723 0.205 0.050
In 0.308 0.372 0.463
F 0.460 0.255 0.614
F 0.032 0.570 0.502
F 0.615 0.734 0.904
F 0.798 0.099 0.771
F 0.922 0.929 0.519
F 0.304 0.049 0.798
F 0.438 0.875 0.589
F 0.131 0.754 0.850
F 0.874 0.714 0.700
F 0.052 0.223 0.561
F 0.597 0.514 0.670
F 0.167 0.415 0.811
F 0.681 0.380 0.881
F 0.506 0.095 0.958
F 0.438 0.766 0.121
F 0.036 0.070 0.998
F 0.608 0.236 0.397
F 0.787 0.605 0.267
F 0.933 0.428 0.018
F 0.296 0.557 0.300
F 0.440 0.381 0.094
F 0.122 0.261 0.353
F 0.887 0.211 0.201
F 0.047 0.723 0.057
F 0.595 0.009 0.178
F 0.176 0.915 0.319
F 0.687 0.874 0.382
F 0.508 0.599 0.457
Sm has 7 F at 2.20–2.37 Å; Mg has 6 F at 1.94–2.06 Å; Sc has 7 F at 1.96–2.30 Å; In has 7 F at 2.01–2.35 Å.

The lowest states of the two searches for SmMgSc2InF14, in the potential:
group  atoms  Å³/atom  meV/atom
P1        38    13.41       0.0
P1        38    13.41       0.1
P1        38    13.41       0.2
P1        38    13.41       0.4
P1        38    13.41       0.5
P1        19    13.44       0.5
P1        38    13.41       0.5
P1        38    13.40       0.6
P1        38    13.41       0.6
P1        38    13.39       0.7
P1        38    13.40       0.8
P1        38    13.43       1.3

The lowest of them:
P1; a 5.587, b 8.105, c 11.677, α 78.5, β 83.7, γ 80.7
Sm 0.629 0.142 0.020
Sm 0.636 0.645 0.523
Mg 0.443 0.731 0.238
Mg 0.444 0.228 0.737
Sc 0.036 0.456 0.134
Sc 0.270 0.823 0.959
Sc 0.038 0.953 0.632
Sc 0.858 0.028 0.335
In 0.855 0.528 0.836
In 0.273 0.323 0.459
F 0.335 0.349 0.052
F 0.721 0.582 0.180
F 0.161 0.368 0.798
F 0.580 0.683 0.918
F 0.432 0.560 0.388
F 0.985 0.708 0.701
F 0.056 0.632 0.951
F 0.677 0.303 0.834
F 0.469 0.891 0.085
F 0.990 0.475 0.528
F 0.142 0.425 0.298
F 0.231 0.659 0.127
F 0.848 0.373 0.011
F 0.589 0.595 0.716
F 0.338 0.852 0.549
F 0.724 0.076 0.682
F 0.156 0.873 0.295
F 0.585 0.180 0.413
F 0.425 0.053 0.886
F 0.991 0.211 0.211
F 0.054 0.131 0.451
F 0.678 0.808 0.335
F 0.483 0.388 0.586
F 0.986 0.974 0.019
F 0.152 0.906 0.798
F 0.232 0.154 0.631
F 0.851 0.877 0.507
F 0.612 0.091 0.213
Sm has 7 F at 2.19–2.37 Å; Mg has 6 F at 1.95–2.07 Å; Sc has 7 F at 1.96–2.32 Å; In has 7 F at 2.02–2.22 Å.
